# Powder patterns and thermal motion: VCo5F20, polymorph S4

DFT here is VASP in r²SCAN+rVV10.

The nominal charges in VCo5F20 are V +5, Co +3 and F -1.

Conventional cell of polymorph S4 at 300 K, from DFT's static cell and the learned potential's expansion by zero-point and thermal motion together
| Space group | a (Å) | b | c | α (°) | β | γ |
| --- | --- | --- | --- | --- | --- | --- |
| P1 | 5.251 | 9.798 | 13.916 | 101.6 | 95.6 | 90.3 |

Its highest X-ray peaks from 2θ = 3.1° to 70°, simulated for a wavelength of 1.5406 Å and lines 0.12° wide, each given by the reflection that adds the most at its top, and how far the learned potential's own cell would shift that
| h k l | d (Å) | 2θ (°) | Peak's height (highest = 100) | Shift in 2θ (°) |
| --- | --- | --- | --- | --- |
| 0 0 1 | 13.562 | 6.51 | 100 | −0.10 |
| 0 1 0 | 9.594 | 9.21 | 11 | −0.05 |
| 1 −2 0 | 3.579 | 24.86 | 26 | −0.07 |
| 1 2 0 | 3.489 | 25.51 | 14 | −0.11 |
| 0 0 4 | 3.390 | 26.26 | 24 | −0.41 |
| 1 2 2 | 2.862 | 31.22 | 10 | −0.39 |

Mean square displacements in S4 at 300 K, in the learned potential (Å²)
| F | V | Co |
| --- | --- | --- |
| 0.0215 | 0.0210 | 0.0101 |

Limits and warnings
Texture, absorption, anomalous scattering and diffuse scattering are left out.
The neutron pattern is the nuclei's alone, with no magnetic lines.
With the force constants interpolated between the supercell's own wave vectors, S4 has imaginary modes down to 0.28i THz, which are left out of any sum that meets them. At q = (1/8, 0, 0) in the conventional cell's reciprocal axes, interpolation gives 0.28i THz, and a supercell that holds that wave vector gives 0.34 THz. So that mode is an artefact of the interpolation.
In S4 50% of the rms force at 600 K isn't harmonic, so its values at that temperature and above are rough.
No separate long-range electric term is added to the phonons, so the splitting of longitudinal from transverse optical modes is missing at Γ and rough near it.
Fluorescence from Co would raise the background at this wavelength (copper Kα₁).
